# Excerpts of the magnetic runs: Na2Cu4TeCl8

The nominal charges in Na2Cu4TeCl8 are Na +1, Cu +2, Te -2 and Cl -1.

Starting structure, polymorph F1 (state F1-1), as r²SCAN+rVV10 relaxed it
atoms  volume (Å³ an atom)
15     22.709

Our DFT code, linear response in r²SCAN+U, polymorph F1, in a first state, with U in = Cu 4.0 eV, cell repeated 1×1×1
Crystal: 15 atoms, lattice volume = 340.630 Å³
Cu (atom 10 and its equivalents): n₀ = 9.8967, χ₀ = -0.0261 eV⁻¹, χ = -0.0190 eV⁻¹, U = 14.157 eV
Cu (atom 11 and its equivalents): n₀ = 9.8552, χ₀ = -0.0463 eV⁻¹, χ = -0.0289 eV⁻¹, U = 12.942 eV
Cu (atom 12 and its equivalents): n₀ = 9.8777, χ₀ = -0.0291 eV⁻¹, χ = -0.0220 eV⁻¹, U = 10.945 eV
Cu (atom 13 and its equivalents): n₀ = 9.8438, χ₀ = -0.0546 eV⁻¹, χ = -0.0342 eV⁻¹, U = 10.916 eV

Mean energy of the shell's filled levels (eV), polymorph F1, and the U at which r²SCAN+U meets HSE06: U in + (HSE06 − at U in) / (at U in + 1 − at U in)
element  measured from                       HSE06  at U in  at U in + 1  U (eV)
Cu       the mean of the filled Cl p levels  1.527  0.776    0.378        2.11

U by element, polymorph F1. The U used comes from the state before the last search, as the mean over that element's sites, and the last column is how far it moves when recalculated in that search's lowest state
element  U used (eV)  from              change (eV)
Cu       2.11         matched to HSE06  no usable value

Occupation-matrix control in r²SCAN+U, polymorph F1, Cu with 10 electrons: 1 of 1 starts converged (the shell has 1 high-spin filling), and the lowest 1 are listed
start                                     above lowest (eV an ion)  gap (eV)  moments (μB)
↑ z2 xz yz x2-y2 xy, ↓ z2 xz yz x2-y2 xy  0.0000                    1.53      Cu |m| 0.00 to 0.00

Our DFT code, U-ramping in r²SCAN+U, polymorph F1 (some columns)
ramp step   1: up U = 0.0000 eV  F+E_penalty+E_count = -45179.44793990 eV  (n_scf = 22, accepted)
ramp step   2: up U = 0.2500 eV  F+E_penalty+E_count = -45179.35716342 eV  (n_scf = 13, accepted)
ramp step   3: up U = 0.5000 eV  F+E_penalty+E_count = -45179.26845681 eV  (n_scf = 13, accepted)
ramp step   4: up U = 1.0000 eV  F+E_penalty+E_count = -45179.09706302 eV  (n_scf = 13, accepted)
ramp step   5: up U = 1.5000 eV  F+E_penalty+E_count = -45178.93338233 eV  (n_scf = 13, accepted)
ramp step   6: up U = 2.1100 eV  F+E_penalty+E_count = -45178.74360121 eV  (n_scf = 12, accepted)

The routes to the ground state at that U, polymorph F1. Each is named for its start, which the run is free to leave. The fillings tried have the nominal charge's count of electrons, or one within an electron of it. Where none of them beat the state that the search began with, an element's lowest filling is that state's
route                          E (eV)       gap (eV)  moments (μB)
lowest of all                  -45178.7436  1.53      Cu +0.00,-0.00,-0.00,+0.00
each element's lowest filling  -45178.7436  1.53      Cu +0.00,+0.00,+0.00,+0.00
Our code's search              -45178.7436  1.53      Cu +0.00,+0.00,+0.00,+0.00
U-ramping                      -45178.7436  1.53      Cu +0.00,-0.00,-0.00,+0.00

Starting structure, polymorph S1, as r²SCAN+rVV10 relaxed it
atoms  volume (Å³ an atom)
30     22.110

Our DFT code, linear response in r²SCAN+U, polymorph S1, in a first state, with U in = Cu 4.0 eV, cell repeated 1×1×1
Crystal: 30 atoms, lattice volume = 663.289 Å³
Cu (atom 20 and its equivalents): n₀ = 9.8899, χ₀ = -0.0307 eV⁻¹, χ = -0.0208 eV⁻¹, U = 15.291 eV
Cu (atom 21 and its equivalents): n₀ = 9.8612, χ₀ = -0.0353 eV⁻¹, χ = -0.0256 eV⁻¹, U = 10.657 eV
Cu (atom 24 and its equivalents): n₀ = 9.8872, χ₀ = -0.0311 eV⁻¹, χ = -0.0222 eV⁻¹, U = 12.705 eV
Cu (atom 26 and its equivalents): n₀ = 9.8802, χ₀ = -0.0361 eV⁻¹, χ = -0.0241 eV⁻¹, U = 13.762 eV

Mean energy of the shell's filled levels (eV), polymorph S1, and the U at which r²SCAN+U meets HSE06: U in + (HSE06 − at U in) / (at U in + 1 − at U in)
element  measured from                       HSE06  at U in  at U in + 1  U (eV)
Cu       the mean of the filled Cl p levels  1.64   0.87     0.459        2.12

U by element, polymorph S1. The U used comes from the state before the last search, as the mean over that element's sites, and the last column is how far it moves when recalculated in that search's lowest state
element  U used (eV)  from              change (eV)
Cu       2.12         matched to HSE06  no usable value

Occupation-matrix control in r²SCAN+U, polymorph S1, Cu with 10 electrons: 1 of 1 starts converged (the shell has 1 high-spin filling), and the lowest 1 are listed
start                                     above lowest (eV an ion)  gap (eV)  moments (μB)
↑ z2 xz yz x2-y2 xy, ↓ z2 xz yz x2-y2 xy  0.0000                    2.02      Cu |m| 0.00 to 0.00

Our DFT code, U-ramping in r²SCAN+U, polymorph S1 (some columns)
ramp step   1: up U = 0.0000 eV  F+E_penalty+E_count = -90359.10579639 eV  (n_scf = 21, accepted)
ramp step   2: up U = 0.2500 eV  F+E_penalty+E_count = -90358.93722402 eV  (n_scf = 12, accepted)
ramp step   3: up U = 0.5000 eV  F+E_penalty+E_count = -90358.77270561 eV  (n_scf = 12, accepted)
ramp step   4: up U = 1.0000 eV  F+E_penalty+E_count = -90358.45539053 eV  (n_scf = 13, accepted)
ramp step   5: up U = 1.5000 eV  F+E_penalty+E_count = -90358.15298577 eV  (n_scf = 12, accepted)
ramp step   6: up U = 2.1200 eV  F+E_penalty+E_count = -90357.79745645 eV  (n_scf = 13, accepted)

The routes to the ground state at that U, polymorph S1. Each is named for its start, which the run is free to leave. The fillings tried have the nominal charge's count of electrons, or one within an electron of it. Where none of them beat the state that the search began with, an element's lowest filling is that state's
route                          E (eV)        gap (eV)  moments (μB)
lowest of all                  -90357.79746  2.025     Cu +0.00,-0.00,-0.00,+0.00,+0.00,+0.00,-0.00,-0.00
each element's lowest filling  -90357.79745  2.025     Cu +0.00,+0.00,+0.00,+0.00,+0.00,+0.00,+0.00,+0.00
Our code's search              -90357.79746  2.025     Cu +0.00,+0.00,+0.00,+0.00,+0.00,+0.00,+0.00,+0.00
U-ramping                      -90357.79746  2.025     Cu +0.00,-0.00,-0.00,+0.00,+0.00,+0.00,-0.00,-0.00

Starting structure, polymorph F2 (state F2-1), as r²SCAN+rVV10 relaxed it
atoms  volume (Å³ an atom)
30     22.311

Our DFT code, linear response in r²SCAN+U, polymorph F2, in a first state, with U in = Cu 4.0 eV, cell repeated 1×1×1
Crystal: 30 atoms, lattice volume = 669.328 Å³
Cu (atom 20 and its equivalents): n₀ = 9.9151, χ₀ = -0.0218 eV⁻¹, χ = -0.0158 eV⁻¹, U = 17.455 eV
Cu (atom 21 and its equivalents): n₀ = 9.9152, χ₀ = -0.0207 eV⁻¹, χ = -0.0149 eV⁻¹, U = 18.541 eV
Cu (atom 22 and its equivalents): n₀ = 9.8709, χ₀ = -0.0408 eV⁻¹, χ = -0.0265 eV⁻¹, U = 13.185 eV
Cu (atom 23 and its equivalents): n₀ = 9.8985, χ₀ = -0.0315 eV⁻¹, χ = -0.0219 eV⁻¹, U = 13.832 eV
Cu (atom 24 and its equivalents): n₀ = 9.9039, χ₀ = -0.0241 eV⁻¹, χ = -0.0180 eV⁻¹, U = 13.956 eV
Cu (atom 25 and its equivalents): n₀ = 9.9117, χ₀ = -0.0252 eV⁻¹, χ = -0.0179 eV⁻¹, U = 16.170 eV
Cu (atom 26 and its equivalents): n₀ = 9.8693, χ₀ = -0.0433 eV⁻¹, χ = -0.0279 eV⁻¹, U = 12.803 eV
Cu (atom 27 and its equivalents): n₀ = 9.8923, χ₀ = -0.0281 eV⁻¹, χ = -0.0206 eV⁻¹, U = 13.039 eV

Mean energy of the shell's filled levels (eV), polymorph F2, and the U at which r²SCAN+U meets HSE06: U in + (HSE06 − at U in) / (at U in + 1 − at U in)
element  measured from                       HSE06  at U in  at U in + 1  U (eV)
Cu       the mean of the filled Cl p levels  2.018  1.229    0.819        2.07

U by element, polymorph F2. The U used comes from the state before the last search, as the mean over that element's sites, and the last column is how far it moves when recalculated in that search's lowest state
element  U used (eV)  from              change (eV)
Cu       2.07         matched to HSE06  no usable value

Occupation-matrix control in r²SCAN+U, polymorph F2, Cu with 10 electrons: 1 of 1 starts converged (the shell has 1 high-spin filling), and the lowest 1 are listed
start                                     above lowest (eV an ion)  gap (eV)  moments (μB)
↑ z2 xz yz x2-y2 xy, ↓ z2 xz yz x2-y2 xy  0.0000                    1.48      Cu |m| 0.00 to 0.00

Our DFT code, U-ramping in r²SCAN+U, polymorph F2 (some columns)
ramp step   1: up U = 0.0000 eV  F+E_penalty+E_count = -90359.05210761 eV  (n_scf = 22, accepted)
ramp step   2: up U = 0.2500 eV  F+E_penalty+E_count = -90358.90294303 eV  (n_scf = 13, accepted)
ramp step   3: up U = 0.5000 eV  F+E_penalty+E_count = -90358.75767057 eV  (n_scf = 13, accepted)
ramp step   4: up U = 1.0000 eV  F+E_penalty+E_count = -90358.47831945 eV  (n_scf = 14, accepted)
ramp step   5: up U = 1.5000 eV  F+E_penalty+E_count = -90358.21310943 eV  (n_scf = 13, accepted)
ramp step   6: up U = 2.0700 eV  F+E_penalty+E_count = -90357.92686172 eV  (n_scf = 13, accepted)

The routes to the ground state at that U, polymorph F2. Each is named for its start, which the run is free to leave. The fillings tried have the nominal charge's count of electrons, or one within an electron of it. Where none of them beat the state that the search began with, an element's lowest filling is that state's
route                          E (eV)        gap (eV)  moments (μB)
lowest of all                  -90357.92686  1.478     Cu +0.00,-0.00,-0.00,-0.00,-0.00,-0.00,+0.00,+0.00
each element's lowest filling  -90357.92686  1.477     Cu +0.00,+0.00,+0.00,+0.00,+0.00,+0.00,+0.00,+0.00
Our code's search              -90357.92686  1.478     Cu +0.00,+0.00,+0.00,+0.00,+0.00,+0.00,+0.00,+0.00
U-ramping                      -90357.92686  1.478     Cu +0.00,-0.00,-0.00,-0.00,-0.00,-0.00,+0.00,+0.00

Starting structure, polymorph S14, as r²SCAN+rVV10 relaxed it
atoms  volume (Å³ an atom)
60     22.276

Our DFT code, linear response in r²SCAN+U, polymorph S14, in a first state, with U in = Cu 4.0 eV, cell repeated 1×1×1
Crystal: 60 atoms, lattice volume = 1336.566 Å³
Cu (atom 40 and its equivalents): n₀ = 9.9079, χ₀ = -0.0273 eV⁻¹, χ = -0.0195 eV⁻¹, U = 14.636 eV
Cu (atom 41 and its equivalents): n₀ = 9.9135, χ₀ = -0.0222 eV⁻¹, χ = -0.0159 eV⁻¹, U = 17.858 eV
Cu (atom 42 and its equivalents): n₀ = 9.8699, χ₀ = -0.0441 eV⁻¹, χ = -0.0283 eV⁻¹, U = 12.652 eV
Cu (atom 43 and its equivalents): n₀ = 9.9017, χ₀ = -0.0275 eV⁻¹, χ = -0.0198 eV⁻¹, U = 14.081 eV
Cu (atom 44 and its equivalents): n₀ = 9.9133, χ₀ = -0.0225 eV⁻¹, χ = -0.0162 eV⁻¹, U = 17.201 eV
Cu (atom 45 and its equivalents): n₀ = 9.9179, χ₀ = -0.0201 eV⁻¹, χ = -0.0146 eV⁻¹, U = 18.810 eV
Cu (atom 46 and its equivalents): n₀ = 9.8745, χ₀ = -0.0414 eV⁻¹, χ = -0.0269 eV⁻¹, U = 12.978 eV
Cu (atom 47 and its equivalents): n₀ = 9.8991, χ₀ = -0.0265 eV⁻¹, χ = -0.0193 eV⁻¹, U = 14.123 eV
(the other sites' lines are left out, though they count in each element's mean)

Mean energy of the shell's filled levels (eV), polymorph S14, and the U at which r²SCAN+U meets HSE06: U in + (HSE06 − at U in) / (at U in + 1 − at U in)
element  measured from                       HSE06  at U in  at U in + 1  U (eV)
Cu       the mean of the filled Cl p levels  1.996  1.214    0.803        2.09

U by element, polymorph S14. The U used comes from the state before the last search, as the mean over that element's sites, and the last column is how far it moves when recalculated in that search's lowest state
element  U used (eV)  from              change (eV)
Cu       2.09         matched to HSE06  no usable value

Occupation-matrix control in r²SCAN+U, polymorph S14, Cu with 10 electrons: 1 of 1 starts converged (the shell has 1 high-spin filling), and the lowest 1 are listed
start                                     above lowest (eV an ion)  gap (eV)  moments (μB)
↑ z2 xz yz x2-y2 xy, ↓ z2 xz yz x2-y2 xy  0.0000                    1.32      Cu |m| 0.00 to 0.00

Our DFT code, U-ramping in r²SCAN+U, polymorph S14 (some columns)
ramp step   1: up U = 0.0000 eV  F+E_penalty+E_count = -180717.89457647 eV  (n_scf = 23, accepted)
ramp step   2: up U = 0.2500 eV  F+E_penalty+E_count = -180717.59077064 eV  (n_scf = 13, accepted)
ramp step   3: up U = 0.5000 eV  F+E_penalty+E_count = -180717.29481995 eV  (n_scf = 13, accepted)
ramp step   4: up U = 1.0000 eV  F+E_penalty+E_count = -180716.72551737 eV  (n_scf = 14, accepted)
ramp step   5: up U = 1.5000 eV  F+E_penalty+E_count = -180716.18478058 eV  (n_scf = 14, accepted)
ramp step   6: up U = 2.0900 eV  F+E_penalty+E_count = -180715.58099064 eV  (n_scf = 14, accepted)

The routes to the ground state at that U, polymorph S14. Each is named for its start, which the run is free to leave. The fillings tried have the nominal charge's count of electrons, or one within an electron of it. Where none of them beat the state that the search began with, an element's lowest filling is that state's
route                          E (eV)         gap (eV)  moments (μB)
lowest of all                  -180715.58099  1.324     Cu |m| 0.00 to 0.00
each element's lowest filling  -180715.58098  1.324     Cu |m| 0.00 to 0.00
Our code's search              -180715.58099  1.325     Cu |m| 0.00 to 0.00
U-ramping                      -180715.58099  1.324     Cu |m| 0.00 to 0.00

Starting structure, polymorph S24, as r²SCAN+rVV10 relaxed it
atoms  volume (Å³ an atom)
60     21.907

Our DFT code, linear response in r²SCAN+U, polymorph S24, in a first state, with U in = Cu 4.0 eV, cell repeated 1×1×1
Crystal: 60 atoms, lattice volume = 1314.395 Å³
Cu (atom 40 and its equivalents): n₀ = 9.8973, χ₀ = -0.0278 eV⁻¹, χ = -0.0193 eV⁻¹, U = 15.753 eV
Cu (atom 41 and its equivalents): n₀ = 9.8713, χ₀ = -0.0322 eV⁻¹, χ = -0.0237 eV⁻¹, U = 11.123 eV
Cu (atom 42 and its equivalents): n₀ = 9.8667, χ₀ = -0.0344 eV⁻¹, χ = -0.0248 eV⁻¹, U = 11.047 eV
Cu (atom 43 and its equivalents): n₀ = 9.8881, χ₀ = -0.0317 eV⁻¹, χ = -0.0215 eV⁻¹, U = 14.870 eV
Cu (atom 44 and its equivalents): n₀ = 9.8986, χ₀ = -0.0305 eV⁻¹, χ = -0.0212 eV⁻¹, U = 14.169 eV
Cu (atom 45 and its equivalents): n₀ = 9.8809, χ₀ = -0.0332 eV⁻¹, χ = -0.0236 eV⁻¹, U = 12.201 eV
Cu (atom 46 and its equivalents): n₀ = 9.8730, χ₀ = -0.0403 eV⁻¹, χ = -0.0264 eV⁻¹, U = 13.131 eV
Cu (atom 47 and its equivalents): n₀ = 9.8743, χ₀ = -0.0396 eV⁻¹, χ = -0.0260 eV⁻¹, U = 13.255 eV
(the other sites' lines are left out, though they count in each element's mean)

Mean energy of the shell's filled levels (eV), polymorph S24, and the U at which r²SCAN+U meets HSE06: U in + (HSE06 − at U in) / (at U in + 1 − at U in)
element  measured from                       HSE06  at U in  at U in + 1  U (eV)
Cu       the mean of the filled Cl p levels  1.702  0.932    0.525        2.11

U by element, polymorph S24. The U used comes from the state before the last search, as the mean over that element's sites, and the last column is how far it moves when recalculated in that search's lowest state
element  U used (eV)  from              change (eV)
Cu       2.11         matched to HSE06  no usable value

Occupation-matrix control in r²SCAN+U, polymorph S24, Cu with 10 electrons: 1 of 1 starts converged (the shell has 1 high-spin filling), and the lowest 1 are listed
start                                     above lowest (eV an ion)  gap (eV)  moments (μB)
↑ z2 xz yz x2-y2 xy, ↓ z2 xz yz x2-y2 xy  0.0000                    1.73      Cu |m| 0.00 to 0.00

Our DFT code, U-ramping in r²SCAN+U, polymorph S24 (some columns)
ramp step   1: up U = 0.0000 eV  F+E_penalty+E_count = -180718.01142706 eV  (n_scf = 22, accepted)
ramp step   2: up U = 0.2500 eV  F+E_penalty+E_count = -180717.67832787 eV  (n_scf = 13, accepted)
ramp step   3: up U = 0.5000 eV  F+E_penalty+E_count = -180717.35353635 eV  (n_scf = 13, accepted)
ramp step   4: up U = 1.0000 eV  F+E_penalty+E_count = -180716.72793346 eV  (n_scf = 14, accepted)
ramp step   5: up U = 1.5000 eV  F+E_penalty+E_count = -180716.13276590 eV  (n_scf = 14, accepted)
ramp step   6: up U = 2.1100 eV  F+E_penalty+E_count = -180715.44527846 eV  (n_scf = 14, accepted)

The routes to the ground state at that U, polymorph S24. Each is named for its start, which the run is free to leave. The fillings tried have the nominal charge's count of electrons, or one within an electron of it. Where none of them beat the state that the search began with, an element's lowest filling is that state's
route                          E (eV)         gap (eV)  moments (μB)
lowest of all                  -180715.44528  1.732     Cu |m| 0.00 to 0.00
each element's lowest filling  -180715.44527  1.731     Cu |m| 0.00 to 0.00
Our code's search              -180715.44528  1.731     Cu |m| 0.00 to 0.00
U-ramping                      -180715.44528  1.732     Cu |m| 0.00 to 0.00

Starting structure, polymorph S3, as r²SCAN+rVV10 relaxed it
atoms  volume (Å³ an atom)
30     22.516

Our DFT code, linear response in r²SCAN+U, polymorph S3, in a first state, with U in = Cu 4.0 eV, cell repeated 1×1×1
Crystal: 30 atoms, lattice volume = 675.494 Å³
Cu (atom 20 and its equivalents): n₀ = 9.8752, χ₀ = -0.0310 eV⁻¹, χ = -0.0230 eV⁻¹, U = 11.293 eV
Cu (atom 21 and its equivalents): n₀ = 9.8812, χ₀ = -0.0377 eV⁻¹, χ = -0.0250 eV⁻¹, U = 13.551 eV
Cu (atom 22 and its equivalents): n₀ = 9.9017, χ₀ = -0.0252 eV⁻¹, χ = -0.0180 eV⁻¹, U = 15.887 eV
Cu (atom 25 and its equivalents): n₀ = 9.9122, χ₀ = -0.0208 eV⁻¹, χ = -0.0153 eV⁻¹, U = 17.356 eV

Mean energy of the shell's filled levels (eV), polymorph S3, and the U at which r²SCAN+U meets HSE06: U in + (HSE06 − at U in) / (at U in + 1 − at U in)
element  measured from                       HSE06  at U in  at U in + 1  U (eV)
Cu       the mean of the filled Cl p levels  1.891  1.11     0.699        2.1

U by element, polymorph S3. The U used comes from the state before the last search, as the mean over that element's sites, and the last column is how far it moves when recalculated in that search's lowest state
element  U used (eV)  from              change (eV)
Cu       2.1          matched to HSE06  no usable value

Occupation-matrix control in r²SCAN+U, polymorph S3, Cu with 10 electrons: 1 of 1 starts converged (the shell has 1 high-spin filling), and the lowest 1 are listed
start                                     above lowest (eV an ion)  gap (eV)  moments (μB)
↑ z2 xz yz x2-y2 xy, ↓ z2 xz yz x2-y2 xy  0.0000                    1.78      Cu |m| 0.00 to 0.00

Our DFT code, U-ramping in r²SCAN+U, polymorph S3 (some columns)
ramp step   1: up U = 0.0000 eV  F+E_penalty+E_count = -90359.08816718 eV  (n_scf = 22, accepted)
ramp step   2: up U = 0.2500 eV  F+E_penalty+E_count = -90358.93551558 eV  (n_scf = 12, accepted)
ramp step   3: up U = 0.5000 eV  F+E_penalty+E_count = -90358.78667860 eV  (n_scf = 12, accepted)
ramp step   4: up U = 1.0000 eV  F+E_penalty+E_count = -90358.49999206 eV  (n_scf = 13, accepted)
ramp step   5: up U = 1.5000 eV  F+E_penalty+E_count = -90358.22721652 eV  (n_scf = 13, accepted)
ramp step   6: up U = 2.1000 eV  F+E_penalty+E_count = -90357.91704963 eV  (n_scf = 13, accepted)

The routes to the ground state at that U, polymorph S3. Each is named for its start, which the run is free to leave. The fillings tried have the nominal charge's count of electrons, or one within an electron of it. Where none of them beat the state that the search began with, an element's lowest filling is that state's
route                          E (eV)        gap (eV)  moments (μB)
lowest of all                  -90357.91705  1.78      Cu -0.00,+0.00,+0.00,+0.00,-0.00,+0.00,+0.00,+0.00
each element's lowest filling  -90357.91704  1.779     Cu +0.00,+0.00,+0.00,+0.00,+0.00,+0.00,+0.00,+0.00
Our code's search              -90357.91705  1.78      Cu +0.00,+0.00,+0.00,+0.00,+0.00,+0.00,+0.00,+0.00
U-ramping                      -90357.91705  1.78      Cu -0.00,+0.00,-0.00,+0.00,-0.00,-0.00,-0.00,-0.00

Starting structure, polymorph S4, as r²SCAN+rVV10 relaxed it
atoms  volume (Å³ an atom)
30     22.054

Our DFT code, linear response in r²SCAN+U, polymorph S4, in a first state, with U in = Cu 4.0 eV, cell repeated 1×1×1
Crystal: 30 atoms, lattice volume = 661.627 Å³
Cu (atom 20 and its equivalents): n₀ = 9.8672, χ₀ = -0.0475 eV⁻¹, χ = -0.0300 eV⁻¹, U = 12.297 eV
Cu (atom 21 and its equivalents): n₀ = 9.8958, χ₀ = -0.0258 eV⁻¹, χ = -0.0193 eV⁻¹, U = 13.094 eV
Cu (atom 22 and its equivalents): n₀ = 9.8941, χ₀ = -0.0273 eV⁻¹, χ = -0.0199 eV⁻¹, U = 13.552 eV
Cu (atom 23 and its equivalents): n₀ = 9.8812, χ₀ = -0.0375 eV⁻¹, χ = -0.0248 eV⁻¹, U = 13.696 eV
Cu (atom 24 and its equivalents): n₀ = 9.8905, χ₀ = -0.0383 eV⁻¹, χ = -0.0257 eV⁻¹, U = 12.836 eV
Cu (atom 25 and its equivalents): n₀ = 9.8790, χ₀ = -0.0388 eV⁻¹, χ = -0.0255 eV⁻¹, U = 13.406 eV
Cu (atom 26 and its equivalents): n₀ = 9.8605, χ₀ = -0.0460 eV⁻¹, χ = -0.0309 eV⁻¹, U = 10.581 eV
Cu (atom 27 and its equivalents): n₀ = 9.8699, χ₀ = -0.0458 eV⁻¹, χ = -0.0292 eV⁻¹, U = 12.461 eV

Mean energy of the shell's filled levels (eV), polymorph S4, and the U at which r²SCAN+U meets HSE06: U in + (HSE06 − at U in) / (at U in + 1 − at U in)
element  measured from                       HSE06  at U in  at U in + 1  U (eV)
Cu       the mean of the filled Cl p levels  1.629  0.878    0.48         2.11

U by element, polymorph S4. The U used comes from the state before the last search, as the mean over that element's sites, and the last column is how far it moves when recalculated in that search's lowest state
element  U used (eV)  from              change (eV)
Cu       2.11         matched to HSE06  no usable value

Occupation-matrix control in r²SCAN+U, polymorph S4, Cu with 10 electrons: 1 of 1 starts converged (the shell has 1 high-spin filling), and the lowest 1 are listed
start                                     above lowest (eV an ion)  gap (eV)  moments (μB)
↑ z2 xz yz x2-y2 xy, ↓ z2 xz yz x2-y2 xy  0.0000                    1.25      Cu |m| 0.00 to 0.00

Our DFT code, U-ramping in r²SCAN+U, polymorph S4 (some columns)
ramp step   1: up U = 0.0000 eV  F+E_penalty+E_count = -90359.13139074 eV  (n_scf = 22, accepted)
ramp step   2: up U = 0.2500 eV  F+E_penalty+E_count = -90358.95816880 eV  (n_scf = 13, accepted)
ramp step   3: up U = 0.5000 eV  F+E_penalty+E_count = -90358.78931418 eV  (n_scf = 13, accepted)
ramp step   4: up U = 1.0000 eV  F+E_penalty+E_count = -90358.46425856 eV  (n_scf = 13, accepted)
ramp step   5: up U = 1.5000 eV  F+E_penalty+E_count = -90358.15533342 eV  (n_scf = 13, accepted)
ramp step   6: up U = 2.1100 eV  F+E_penalty+E_count = -90357.79901518 eV  (n_scf = 13, accepted)

The routes to the ground state at that U, polymorph S4. Each is named for its start, which the run is free to leave. The fillings tried have the nominal charge's count of electrons, or one within an electron of it. Where none of them beat the state that the search began with, an element's lowest filling is that state's
route                          E (eV)        gap (eV)  moments (μB)
lowest of all                  -90357.79902  1.247     Cu +0.00,+0.00,+0.00,+0.00,+0.00,+0.00,+0.00,+0.00
each element's lowest filling  -90357.79901  1.247     Cu +0.00,+0.00,+0.00,+0.00,+0.00,+0.00,+0.00,+0.00
Our code's search              -90357.79902  1.247     Cu +0.00,+0.00,+0.00,+0.00,+0.00,+0.00,+0.00,+0.00
U-ramping                      -90357.79902  1.247     Cu +0.00,+0.00,+0.00,+0.00,+0.00,+0.00,+0.00,+0.00

Starting structure, polymorph S5, as r²SCAN+rVV10 relaxed it
atoms  volume (Å³ an atom)
30     22.053

Our DFT code, linear response in r²SCAN+U, polymorph S5, in a first state, with U in = Cu 4.0 eV, cell repeated 1×1×1
Crystal: 30 atoms, lattice volume = 661.592 Å³
Cu (atom 20 and its equivalents): n₀ = 9.8999, χ₀ = -0.0266 eV⁻¹, χ = -0.0186 eV⁻¹, U = 16.069 eV
Cu (atom 21 and its equivalents): n₀ = 9.8638, χ₀ = -0.0328 eV⁻¹, χ = -0.0243 eV⁻¹, U = 10.659 eV
Cu (atom 22 and its equivalents): n₀ = 9.8613, χ₀ = -0.0356 eV⁻¹, χ = -0.0257 eV⁻¹, U = 10.616 eV
Cu (atom 23 and its equivalents): n₀ = 9.8887, χ₀ = -0.0312 eV⁻¹, χ = -0.0212 eV⁻¹, U = 15.089 eV
Cu (atom 24 and its equivalents): n₀ = 9.8994, χ₀ = -0.0314 eV⁻¹, χ = -0.0218 eV⁻¹, U = 13.895 eV
Cu (atom 25 and its equivalents): n₀ = 9.8817, χ₀ = -0.0329 eV⁻¹, χ = -0.0235 eV⁻¹, U = 12.068 eV
Cu (atom 26 and its equivalents): n₀ = 9.8781, χ₀ = -0.0370 eV⁻¹, χ = -0.0247 eV⁻¹, U = 13.474 eV
Cu (atom 27 and its equivalents): n₀ = 9.8785, χ₀ = -0.0375 eV⁻¹, χ = -0.0248 eV⁻¹, U = 13.555 eV

Mean energy of the shell's filled levels (eV), polymorph S5, and the U at which r²SCAN+U meets HSE06: U in + (HSE06 − at U in) / (at U in + 1 − at U in)
element  measured from                       HSE06  at U in  at U in + 1  U (eV)
Cu       the mean of the filled Cl p levels  1.694  0.922    0.515        2.1

U by element, polymorph S5. The U used comes from the state before the last search, as the mean over that element's sites, and the last column is how far it moves when recalculated in that search's lowest state
element  U used (eV)  from              change (eV)
Cu       2.1          matched to HSE06  no usable value

Occupation-matrix control in r²SCAN+U, polymorph S5, Cu with 10 electrons: 1 of 1 starts converged (the shell has 1 high-spin filling), and the lowest 1 are listed
start                                     above lowest (eV an ion)  gap (eV)  moments (μB)
↑ z2 xz yz x2-y2 xy, ↓ z2 xz yz x2-y2 xy  0.0000                    1.79      Cu |m| 0.00 to 0.00

Our DFT code, U-ramping in r²SCAN+U, polymorph S5 (some columns)
ramp step   1: up U = 0.0000 eV  F+E_penalty+E_count = -90359.05319316 eV  (n_scf = 21, accepted)
ramp step   2: up U = 0.2500 eV  F+E_penalty+E_count = -90358.88605369 eV  (n_scf = 12, accepted)
ramp step   3: up U = 0.5000 eV  F+E_penalty+E_count = -90358.72300756 eV  (n_scf = 12, accepted)
ramp step   4: up U = 1.0000 eV  F+E_penalty+E_count = -90358.40874179 eV  (n_scf = 13, accepted)
ramp step   5: up U = 1.5000 eV  F+E_penalty+E_count = -90358.10950382 eV  (n_scf = 14, accepted)
ramp step   6: up U = 2.1000 eV  F+E_penalty+E_count = -90357.76904039 eV  (n_scf = 13, accepted)

The routes to the ground state at that U, polymorph S5. Each is named for its start, which the run is free to leave. The fillings tried have the nominal charge's count of electrons, or one within an electron of it. Where none of them beat the state that the search began with, an element's lowest filling is that state's
route                          E (eV)        gap (eV)  moments (μB)
lowest of all                  -90357.76904  1.792     Cu -0.00,-0.00,-0.00,-0.00,-0.00,-0.00,+0.00,+0.00
each element's lowest filling  -90357.76904  1.792     Cu +0.00,+0.00,+0.00,+0.00,+0.00,+0.00,+0.00,+0.00
Our code's search              -90357.76904  1.792     Cu +0.00,+0.00,+0.00,+0.00,+0.00,+0.00,+0.00,+0.00
U-ramping                      -90357.76904  1.792     Cu -0.00,-0.00,-0.00,+0.00,-0.00,+0.00,-0.00,-0.00

Starting structure, polymorph S6, as r²SCAN+rVV10 relaxed it
atoms  volume (Å³ an atom)
30     22.088

Our DFT code, linear response in r²SCAN+U, polymorph S6, in a first state, with U in = Cu 4.0 eV, cell repeated 1×1×1
Crystal: 30 atoms, lattice volume = 662.638 Å³
Cu (atom 20 and its equivalents): n₀ = 9.9101, χ₀ = -0.0244 eV⁻¹, χ = -0.0176 eV⁻¹, U = 15.849 eV
Cu (atom 21 and its equivalents): n₀ = 9.9104, χ₀ = -0.0243 eV⁻¹, χ = -0.0176 eV⁻¹, U = 15.873 eV
Cu (atom 22 and its equivalents): n₀ = 9.8947, χ₀ = -0.0344 eV⁻¹, χ = -0.0235 eV⁻¹, U = 13.536 eV
Cu (atom 23 and its equivalents): n₀ = 9.8942, χ₀ = -0.0346 eV⁻¹, χ = -0.0236 eV⁻¹, U = 13.523 eV
Cu (atom 24 and its equivalents): n₀ = 9.8657, χ₀ = -0.0473 eV⁻¹, χ = -0.0300 eV⁻¹, U = 12.161 eV
Cu (atom 25 and its equivalents): n₀ = 9.8655, χ₀ = -0.0474 eV⁻¹, χ = -0.0301 eV⁻¹, U = 12.152 eV
Cu (atom 26 and its equivalents): n₀ = 9.9109, χ₀ = -0.0246 eV⁻¹, χ = -0.0174 eV⁻¹, U = 16.698 eV
Cu (atom 27 and its equivalents): n₀ = 9.9113, χ₀ = -0.0244 eV⁻¹, χ = -0.0173 eV⁻¹, U = 16.753 eV

Mean energy of the shell's filled levels (eV), polymorph S6, and the U at which r²SCAN+U meets HSE06: U in + (HSE06 − at U in) / (at U in + 1 − at U in)
element  measured from                       HSE06  at U in  at U in + 1  U (eV)
Cu       the mean of the filled Cl p levels  2.062  1.272    0.867        2.05

U by element, polymorph S6. The U used comes from the state before the last search, as the mean over that element's sites, and the last column is how far it moves when recalculated in that search's lowest state
element  U used (eV)  from              change (eV)
Cu       2.05         matched to HSE06  no usable value

Occupation-matrix control in r²SCAN+U, polymorph S6, Cu with 10 electrons: 1 of 1 starts converged (the shell has 1 high-spin filling), and the lowest 1 are listed
start                                     above lowest (eV an ion)  gap (eV)  moments (μB)
↑ z2 xz yz x2-y2 xy, ↓ z2 xz yz x2-y2 xy  0.0000                    1.38      Cu |m| 0.00 to 0.00

Our DFT code, U-ramping in r²SCAN+U, polymorph S6 (some columns)
ramp step   1: up U = 0.0000 eV  F+E_penalty+E_count = -90359.04434054 eV  (n_scf = 22, accepted)
ramp step   2: up U = 0.2500 eV  F+E_penalty+E_count = -90358.88956684 eV  (n_scf = 13, accepted)
ramp step   3: up U = 0.5000 eV  F+E_penalty+E_count = -90358.73899876 eV  (n_scf = 12, accepted)
ramp step   4: up U = 1.0000 eV  F+E_penalty+E_count = -90358.44996718 eV  (n_scf = 14, accepted)
ramp step   5: up U = 1.5000 eV  F+E_penalty+E_count = -90358.17623561 eV  (n_scf = 13, accepted)
ramp step   6: up U = 2.0500 eV  F+E_penalty+E_count = -90357.89163253 eV  (n_scf = 13, accepted)

The routes to the ground state at that U, polymorph S6. Each is named for its start, which the run is free to leave. The fillings tried have the nominal charge's count of electrons, or one within an electron of it. Where none of them beat the state that the search began with, an element's lowest filling is that state's
route                          E (eV)        gap (eV)  moments (μB)
lowest of all                  -90357.89163  1.377     Cu -0.00,-0.00,+0.00,+0.00,+0.00,+0.00,+0.00,+0.00
each element's lowest filling  -90357.89163  1.376     Cu +0.00,+0.00,+0.00,+0.00,+0.00,+0.00,+0.00,+0.00
Our code's search              -90357.89163  1.377     Cu +0.00,+0.00,+0.00,+0.00,+0.00,+0.00,+0.00,+0.00
U-ramping                      -90357.89163  1.377     Cu -0.00,-0.00,+0.00,+0.00,+0.00,+0.00,+0.00,+0.00
